# Inelastic neutron scattering: LiInAgAuI6, polymorph F2

The nominal charges in LiInAgAuI6 are Li +1, In +3, Ag +1, Au +1 and I -1.

Inelastic neutron scattering of polymorph F2: peaks of a powder's coherent one-phonon spectrum at 20 K, from the learned potential's phonons, averaged over Q from 2 to 10 1/Å
Polymorph F2 is an ensemble of orderings, and the values are those of ordering F2-6 (P1, 40 atoms) alone. It stands for 87% of the weight at 300 K, which is its own and that of any other orderings that weren't calculated and are assigned to it. It is periodic, so disorder among the sites isn't included.
A peak is a bin, 0.52 meV wide, that stands over three combined standard errors above the dip between it and any higher one. The search starts after the first bin that lies wholly above 0.1 THz, and at most the ten highest are listed.
| Energy (meV) | THz | S (fm² per meV and atom) | Standard error of S over ten batches of directions |
| --- | --- | --- | --- |
| 2.8 | 0.69 | 0.7143 | ±0.0111 |
| 7.5 | 1.81 | 0.1672 | ±0.0026 |
| 9.6 | 2.31 | 0.0561 | ±0.0011 |
| 10.6 | 2.56 | 0.0260 | ±0.0006 |
| 11.6 | 2.81 | 0.0883 | ±0.0012 |
| 15.8 | 3.81 | 0.0306 | ±0.0008 |
| 17.3 | 4.19 | 0.0435 | ±0.0007 |
| 19.4 | 4.69 | 0.0269 | ±0.0005 |
| 22.5 | 5.44 | 0.0299 | ±0.0007 |
| 25.6 | 6.19 | 0.0477 | ±0.0008 |

Limits and warnings
The bars cover the sampling alone. Incoherent scattering, absorption, scattering by several phonons and the modes' widths are left out, as is which Q and E an instrument can reach.
With the force constants interpolated between the supercell's own wave vectors, ordering F2-6 has imaginary modes down to 0.12i THz, which are left out of any sum that meets them. At q = (1/2, 1/2, 0) in the conventional cell's reciprocal axes, interpolation gives 0.11i THz, and a supercell that holds that wave vector gives 0.32 THz. So that mode is an artefact of the interpolation.
In ordering F2-6 65% of the rms force at 300 K isn't harmonic, so its values at that temperature and above are rough.
For Ag in ordering F2-6 53% of the rms force isn't harmonic at 100 K, so that element's motion is rough from there.
In ordering F2-1 44% of the rms force at 300 K isn't harmonic, so its values at that temperature and above are rough.
No separate long-range electric term is added to the phonons, so the splitting of longitudinal from transverse optical modes is missing at Γ and rough near it.
Neutrons are strongly absorbed by natural In, and that absorption is left out.

Wall time and hardware
The phonons, the pair distributions and the neutron spectra together, in the learned potential, for ordering F2-6 (40 atoms in the cell): 20 s on one H100 and 20 CPU cores, both shared with up to five other calculations.
The phonons, the pair distributions and the neutron spectra together, in the learned potential, for ordering F2-1 (20 atoms in the cell): 10 s on one H100 and 20 CPU cores, both shared with up to five other calculations.
